# A search for the voltage window for F2-1: Si3Sn2Se9O

Its self-consistent runs, the preliminary ones and those for corrections included. Energies and band edges depend on the cutoff and k-points, and different programs and functionals share no zero
| Program | Functional | Cutoff (eV) | Cell | Å³/atom | k-points | Energy (eV) | Pressure (GPa) | Largest force (eV/Å) |
| --- | --- | --- | --- | --- | --- | --- | --- | --- |
| VASP | r2scan+rvv10 (spin) | 500 | Si3O6 | 12.652 | 13 | −88.07432 |  | 0.0494 |
| VASP | r2scan+rvv10 | 600 | Si3O6 | 12.206 | 7 | −88.09408 | −0.076 | 0.0245 |
| VASP | r2scan+rvv10 | 600 | Si3O6 | 12.206 | 27 | −88.09413 | −0.072 | 0.0242 |
| VASP | r2scan+rvv10 (spin) | 500 | Si4Se8 | 28.550 | 8 | −154.07810 |  | 0.0555 |
| VASP | r2scan+rvv10 | 600 | Si4Se8 | 26.765 | 6 | −154.13678 | 0.025 | 0.0063 |
| VASP | r2scan+rvv10 | 600 | Si4Se8 | 26.778 | 6 | −154.13682 | −0.002 | 0.0024 |
| VASP | r2scan+rvv10 | 600 | Si4Se8 | 26.778 | 24 | −154.15517 | 0.005 | 0.0137 |
| VASP | r2scan+rvv10 (spin) | 500 | Sn1Se2 | 27.707 | 12 | −53.91321 |  | 0.0283 |
| VASP | r2scan+rvv10 | 600 | Sn1Se2 | 26.732 | 9 | −53.85900 | −0.029 | 0.0007 |
| VASP | r2scan+rvv10 | 600 | Sn1Se2 | 26.574 | 12 | −53.92648 | −0.044 | 0.0051 |
| VASP | r2scan+rvv10 | 600 | Sn1Se2 | 26.574 | 38 | −53.95808 | −0.120 | 0.0317 |
| VASP | r2scan+rvv10 (spin) | 500 | Si2Se4 | 31.674 | 8 | −76.92326 |  | 0.0597 |
| VASP | r2scan+rvv10 | 600 | Si2Se4 | 28.003 | 8 | −76.99636 | 0.027 | 0.0018 |
| VASP | r2scan+rvv10 | 600 | Si2Se4 | 28.027 | 8 | −76.99661 | 0.007 | 0.0023 |
| VASP | r2scan+rvv10 | 600 | Si2Se4 | 28.027 | 27 | −76.99295 | 0.039 | 0.0080 |
| VASP | r2scan+rvv10 (spin) | 500 | Sn4Se4 | 28.222 | 10 | −157.69270 |  | 0.0191 |
| VASP | r2scan+rvv10 | 600 | Sn4Se4 | 27.342 | 8 | −157.71612 | 0.095 | 0.0147 |
| VASP | r2scan+rvv10 | 600 | Sn4Se4 | 27.324 | 10 | −157.72818 | 0.026 | 0.0084 |
| VASP | r2scan+rvv10 | 600 | Sn4Se4 | 27.324 | 27 | −157.74616 | −0.043 | 0.0612 |
| VASP | r2scan+rvv10 (spin) | 500 | Li8Si2Se8 | 22.358 | 6 | −184.12712 |  | 0.0249 |
| VASP | r2scan+rvv10 | 600 | Li8Si2Se8 | 22.161 | 5 | −184.09194 | −0.009 | 0.0016 |
| VASP | r2scan+rvv10 | 600 | Li8Si2Se8 | 22.161 | 12 | −184.17679 | −0.178 | 0.0279 |
| VASP | r2scan+rvv10 (spin) | 500 | Li4Si2Se6 | 23.096 | 7 | −130.52648 |  | 0.0793 |
| VASP | r2scan+rvv10 | 600 | Li4Si2Se6 | 22.696 | 7 | −130.55971 | −0.024 | 0.0139 |
| VASP | r2scan+rvv10 | 600 | Li4Si2Se6 | 22.696 | 24 | −130.56268 | −0.092 | 0.0151 |
| VASP | r2scan+rvv10 (spin) | 500 | Si4Sn8Se16 | 30.193 | 4 | −469.24946 |  | 0.1205 |
| VASP | r2scan+rvv10 | 600 | Si4Sn8Se16 | 28.415 | 4 | −469.47222 | 0.006 | 0.0113 |
| VASP | r2scan+rvv10 | 600 | Si4Sn8Se16 | 28.415 | 11 | −469.57889 | −0.045 | 0.0360 |
